# A search for the first reaction for S1: Dy3Au4F13

Its self-consistent runs, the preliminary ones and those for corrections included. Energies and band edges depend on the cutoff and k-points, and different programs and functionals share no zero
| Program | Functional | Cutoff (eV) | Cell | Å³/atom | k-points | Energy (eV) | Pressure (GPa) | Largest force (eV/Å) |
| --- | --- | --- | --- | --- | --- | --- | --- | --- |
| VASP | r2scan+rvv10 (spin, 4f in the core) | 500 | Dy4Au10F42 | 15.832 | 6 | −857.57085 |  | 0.5461 |
| VASP | r2scan+rvv10 (4f in the core) | 600 | Dy4Au10F42 | 14.365 | 3 | −858.34906 | 0.047 | 0.0253 |
| VASP | r2scan+rvv10 (4f in the core) | 600 | Dy4Au10F42 | 14.401 | 4 | −858.35190 | −0.013 | 0.0081 |
| VASP | r2scan+rvv10 (4f in the core) | 600 | Dy4Au10F42 | 14.401 | 14 | −858.35226 | −0.010 | 0.0073 |
| VASP | r2scan+rvv10 (spin) | 500 | Au2O2F2 | 13.942 | 28 | −119.82639 |  | 0.0743 |
| VASP | r2scan+rvv10 | 600 | Au2O2F2 | 13.752 | 19 | −119.85182 | 0.104 | 0.0252 |
| VASP | r2scan+rvv10 | 600 | Au2O2F2 | 13.752 | 141 | −119.84384 | 0.067 | 0.0312 |
| VASP | r2scan+rvv10 (spin, 4f in the core) | 500 | Dy2Au6F24 | 15.224 | 6 | −491.25813 |  | 0.4106 |
| VASP | r2scan+rvv10 (4f in the core) | 600 | Dy2Au6F24 | 14.813 | 3 | −491.32163 | 0.098 | 0.0298 |
| VASP | r2scan+rvv10 (4f in the core) | 600 | Dy2Au6F24 | 14.813 | 10 | −491.32163 | 0.126 | 0.0306 |
| VASP | r2scan+rvv10 (spin) | 500 | Au6F16 | 15.320 | 10 | −366.03844 |  | 0.1530 |
| VASP | r2scan+rvv10 (spin) | 600 | Au6F16 | 13.992 | 7 | −366.25218 | 0.028 | 0.0167 |
| VASP | r2scan+rvv10 | 500 | Au6F16 | 13.992 | 10 | −365.65465 |  | 0.1346 |
| VASP | r2scan+rvv10 (spin) | 500 | Au6F16 | 13.992 | 10 | −366.29552 |  | 0.0314 |
| VASP | r2scan+rvv10 (spin) | 500 | Au6F16 | 13.992 | 10 | −366.29472 |  | 0.0306 |
| VASP | r2scan+rvv10 (spin) | 600 | Au6F16 | 13.992 | 28 | −366.25680 | 0.025 | 0.0153 |
